# Charges and bonding: Ba5Eu2Se4O16, polymorph S11

The nominal charges in Ba5Eu2Se4O16 are Ba +2, Eu +3, Se +4 and O -2.

Charges and bonding of Ba5Eu2Se4O16 in polymorph S11
Structure: S11 (P-1), 54 atoms
Spins: collinear, with opposed sublattices, the lowest order found in this cell; U − J: Eu 6.7 eV, as calculated in VASP for this composition, chosen within the range tried to match HSE06's gap
Method: Bader basins of the density in r²SCAN+U with rVV10, by critic2

Bader charges (e) and basin volumes (Å³), as each element's mean (± is the change with lighter settings, and at least 0.01)
Ba: +1.61 ± 0.01, nominal charge +2, volume 24.2, sites from +1.59 to +1.64
Eu: +2.10 ± 0.01, nominal charge +3, volume 14.9
Se: +1.97 ± 0.01, nominal charge +4, volume 17.1
O: -1.26 ± 0.01, nominal charge -2, volume 16.1, sites from -1.43 to -1.18
Nominal charges are assumed with the formula, for every polymorph alike, and need not be this structure's oxidation states

Hirshfeld charges (e), as each element's mean
Ba +0.39, Eu +0.64, Se +0.50, O -0.33

Least density on the line between neighbours (e/Å³), as a mean, with their mean distance and the ELF there
Se–O: 1.41 at 1.71 Å, ELF 0.75
Eu–O: 0.44 at 2.32 Å, ELF 0.13
Ba–O: 0.17 at 2.85 Å, ELF 0.07
Ba–Eu: 0.06 at 3.62 Å, ELF 0.02
Ba–Ba: 0.03 at 3.92 Å, ELF 0.01

Range of the smooth density's electrostatic energy at the nuclei, among each element's sites (eV; not core levels: no exchange, correlation or one-centre terms)
Ba 0.37, Eu 0.13, Se 0.05, O 2.28

Moments of 0.1 μB or more, in spheres (radii Eu 1.01 Å; the spin outside is missed, so projected moments can be larger)
Eu +5.91, +5.91, -5.91, -5.91

Wall time and hardware
r²SCAN+rVV10+U, self-consistent (for the charges), in VASP at 600 eV, 54 atoms of S11 (P-1), 8 k-points, 268 bands: 7984 s on 16 CPU cores (AMD EPYC)
r²SCAN+rVV10+U, ELF of converged orbitals (for the charges), in VASP at 600 eV, 54 atoms of S11 (P-1), 8 k-points, 268 bands: 29 s on 16 CPU cores (AMD EPYC)
r²SCAN+U, self-consistent (for the charges' error bars), in VASP at 500 eV, 54 atoms of S11 (P-1), 1 k-point, 268 bands: 389 s on 16 CPU cores (AMD EPYC)
HSE06, self-consistent from converged r²SCAN+U orbitals (for the charges' error bars; the 2 passes that it took to settle the electrons), in VASP at 500 eV, 54 atoms of S11 (P-1), 1 k-point, 240 bands: 2782 s on 16 CPU cores (AMD EPYC)
Bader basins in critic2, 54 atoms of S11 (P-1), grid 128×144×180: 15.7 s with 16 CPU threads (AMD EPYC)
Hirshfeld charges in critic2, 54 atoms of S11 (P-1), grid 128×144×180: 29.6 s with 16 CPU threads (AMD EPYC)
